# Thermodynamic integration for F1-1: Ta5Sb4As5Se8N18

Its self-consistent runs, the preliminary ones and those for corrections included. Energies and band edges depend on the cutoff and k-points, and different programs and functionals share no zero
| Program | Functional | Cutoff (eV) | Cell | Å³/atom | k-points | Energy (eV) | Pressure (GPa) | Largest force (eV/Å) |
| --- | --- | --- | --- | --- | --- | --- | --- | --- |
| VASP | r2scan+rvv10 | 600 | Ta5Sb4As5N18Se8 | 21.899 | 31 | −715.76471 | −0.032 | 0.3659 |
| VASP | r2scan+rvv10 | 600 | Ta10Sb8As10N36Se16 | 24.798 | 7 | −1408.23425 | −0.234 | 8.1292 |
| VASP | r2scan+rvv10 | 600 | Ta10Sb8As10N36Se16 | 27.194 | 7 | −1415.60242 | 0.218 | 8.8513 |
| VASP | r2scan+rvv10 | 600 | Ta10Sb8As10N36Se16 | 26.942 | 7 | −1403.28055 | −0.412 | 6.7938 |
| VASP | r2scan+rvv10 | 600 | Ta10Sb8As10N36Se16 | 22.076 | 7 | −1428.26936 | 1.068 | 4.2607 |
| VASP | r2scan+rvv10 | 600 | Ta10Sb8As10N36Se16 | 29.812 | 7 | −1397.50906 | 0.648 | 8.5037 |
| VASP | r2scan+rvv10 | 600 | Ta10Sb8As10N36Se16 | 24.920 | 7 | −1408.98515 | −0.596 | 10.6376 |
| VASP | r2scan+rvv10 | 600 | Ta10Sb8As10N36Se16 | 25.516 | 7 | −1421.48513 | −0.162 | 4.9135 |
| VASP | r2scan+rvv10 | 600 | Ta10Sb8As10N36Se16 | 24.450 | 7 | −1422.88502 | −0.273 | 6.9837 |
| VASP | r2scan+rvv10 | 600 | Ta10Sb8As10N36Se16 | 27.769 | 7 | −1401.41859 | 0.186 | 10.2311 |
| VASP | r2scan+rvv10 | 600 | Ta10Sb8As10N36Se16 | 24.252 | 7 | −1425.30434 | 0.242 | 6.8341 |
| VASP | r2scan+rvv10 | 600 | Ta10Sb8As10N36Se16 | 23.154 | 7 | −1427.92090 | 0.960 | 4.2924 |
| VASP | r2scan+rvv10 | 600 | Ta10Sb8As10N36Se16 | 22.587 | 7 | −1425.95863 | 1.132 | 5.0832 |
| VASP | r2scan+rvv10 | 600 | Ta10Sb8As10N36Se16 | 26.935 | 7 | −1402.03744 | 1.876 | 22.1715 |
